# The removal of an element for S41: SiMo3H22

Its self-consistent runs, the preliminary ones and those for corrections included. Energies and band edges depend on the cutoff and k-points, and different programs and functionals share no zero
| Program | Functional | Cutoff (eV) | Cell | Å³/atom | k-points | Energy (eV) | Pressure (GPa) | Largest force (eV/Å) |
| --- | --- | --- | --- | --- | --- | --- | --- | --- |
| VASP | r2scan+rvv10 (spin) | 500 | Mo6Si2 | 81.720 | 10 | −172.24891 |  | 1.2007 |
| VASP | r2scan+rvv10 | 600 | Mo6Si2 | 92.120 | 25 | −172.30641 | −0.003 | 0.0048 |
| VASP | r2scan+rvv10 | 600 | Mo6Si2 | 98.410 | 25 | −172.30638 | 0.001 | 0.0012 |
| VASP | r2scan+rvv10 | 600 | Mo6Si2 | 98.427 | 25 | −172.30587 | −0.001 | 0.0009 |
| VASP | r2scan+rvv10 (spin) | 500 | Mo6Si2 | 81.589 | 13 | −170.08632 |  | 1.0413 |
| VASP | r2scan+rvv10 | 600 | Mo6Si2 | 86.607 | 16 | −172.24092 | 0.830 | 0.3655 |
| VASP | r2scan+rvv10 | 600 | Mo6Si2 | 90.421 | 13 | −172.27515 | −0.002 | 0.0207 |
| VASP | r2scan+rvv10 | 600 | Mo6Si2 | 91.324 | 25 | −172.30655 | −0.001 | 0.0035 |
| VASP | r2scan+rvv10 (spin) | 500 | Mo6Si2 | 98.427 | 25 | −172.26896 |  | 0.0145 |
| VASP | r2scan+rvv10 | 500 | Mo6Si2 | 98.427 | 25 | −172.26898 |  | 0.0145 |
| VASP | r2scan+rvv10 | 600 | Mo6Si2 | 107.413 | 41 | −172.28711 | 0.002 | 0.0029 |
| VASP | r2scan+rvv10 (spin) | 500 | Mo6Si2 | 91.324 | 25 | −172.26865 |  | 0.0172 |
| VASP | r2scan+rvv10 | 500 | Mo6Si2 | 91.324 | 25 | −172.26899 |  | 0.0173 |
| VASP | r2scan+rvv10 | 600 | Mo6Si2 | 93.165 | 41 | −172.28690 | −0.000 | 0.0006 |
| VASP | r2scan+rvv10 (spin) | 500 | Si6Mo10 | 14.246 | 8 | −325.15780 |  | 0.1273 |
| VASP | r2scan+rvv10 | 600 | Si6Mo10 | 14.151 | 9 | −325.12145 | 0.125 | 0.0193 |
| VASP | r2scan+rvv10 (spin) | 500 | Si6Mo10 | 14.151 | 26 | −325.11049 |  | 0.0674 |
| VASP | r2scan+rvv10 | 500 | Si6Mo10 | 14.151 | 26 | −325.11049 |  | 0.0692 |
| VASP | r2scan+rvv10 | 600 | Si6Mo10 | 14.151 | 31 | −325.18856 | 0.054 | 0.0593 |
| VASP | r2scan+rvv10 (spin) | 500 | Mo6Si2 | 15.207 | 15 | −177.23657 |  | 0.0333 |
| VASP | r2scan+rvv10 | 600 | Mo6Si2 | 14.923 | 18 | −177.39045 | 0.134 | 0.0089 |
| VASP | r2scan+rvv10 (spin) | 500 | Mo6Si2 | 93.165 | 10 | −172.35302 |  | 0.2538 |
| VASP | r2scan+rvv10 | 600 | Mo6Si2 | 90.801 | 13 | −172.27474 | −0.000 | 0.0133 |
| VASP | r2scan+rvv10 | 600 | Mo6Si2 | 93.165 | 41 | −172.28685 | 0.001 | 0.0005 |
| VASP | r2scan+rvv10 (spin) | 500 | Si2Mo6 | 14.648 | 8 | −179.71319 |  | 0.0000 |
| VASP | r2scan+rvv10 | 600 | Si2Mo6 | 14.446 | 10 | −180.02878 | 0.176 | 0.0000 |
| VASP | r2scan+rvv10 (spin) | 500 | Si2Mo6 | 14.446 | 19 | −179.90151 |  | 0.0000 |
| VASP | r2scan+rvv10 | 500 | Si2Mo6 | 14.446 | 19 | −179.90151 |  | 0.0000 |
| VASP | r2scan+rvv10 | 600 | Si2Mo6 | 14.446 | 28 | −179.94642 | 0.979 | 0.0000 |
